# More states and competing phases in DFT: MnSn4HN3

DFT here is VASP in r²SCAN+rVV10.

MnSn2HN3, as DFT relaxed it:
P1; a 3.456, b 6.119, c 19.718, α 90.0, β 90.0, γ 106.4
Mn 0.382 0.010 0.627
Mn 0.116 0.493 0.127
Mn 0.569 0.392 0.348
Mn 0.926 0.110 0.848
Sn 0.700 0.653 0.512
Sn 0.796 0.850 0.012
Sn 0.320 0.898 0.356
Sn 0.176 0.605 0.856
Sn 0.968 0.188 0.490
Sn 0.528 0.315 0.990
Sn 0.144 0.537 0.665
Sn 0.354 0.965 0.165
H 0.518 0.288 0.731
H 0.329 0.917 0.768
H 0.166 0.585 0.268
H 0.979 0.214 0.231
N 0.533 0.315 0.679
N 0.542 0.336 0.451
N 0.641 0.543 0.071
N 0.371 0.000 0.055
N 0.343 0.946 0.820
N 0.964 0.188 0.179
N 0.857 0.960 0.571
N 0.125 0.503 0.555
N 0.954 0.166 0.951
N 0.151 0.556 0.320
N 0.808 0.874 0.426
N 0.688 0.628 0.926
Mn has 3 N at 2.05–2.07 Å; Sn has 3 or 5 N at 2.07–2.25 Å; H–N contacts of 1.03 Å.

The relaxation of MnSn2HN3 on the coarser k-mesh, printed by the script:
step   energy/eV  volume/Å³  force/(eV/Å)  pressure/GPa  cycles
   1  -382.83939    400.162        0.3335         0.811      25
   2  -382.82839    408.209        0.3309        -0.118      17
   3  -382.88116    400.725        0.0453         0.146      13
   4  -382.88284    400.055        0.0106         0.194      12

VASP's OSZICAR for MnSn2HN3, on the final 7×4×2 k-mesh:
       N       E                     dE             d eps       ncg     rms          rms(c)
DAV:   1     0.764111214767E+04    0.76411E+04   -0.46514E+04 28004   0.105E+04
DAV:   2     0.322101669289E+04   -0.44201E+04   -0.37216E+04 24606   0.250E+03
DAV:   3     0.730084414690E+03   -0.24909E+04   -0.23421E+04 27296   0.971E+02
DAV:   4    -0.121289410251E+03   -0.85137E+03   -0.79099E+03 34920   0.786E+02
DAV:   5    -0.381815357296E+03   -0.26053E+03   -0.23909E+03 36176   0.576E+02
DAV:   6    -0.459414170768E+03   -0.77599E+02   -0.72496E+02 36916   0.322E+02    0.659E+01
DAV:   7    -0.376380541128E+03    0.83034E+02   -0.18449E+02 31792   0.259E+02    0.296E+01
DAV:   8    -0.382318146498E+03   -0.59376E+01   -0.10803E+02 36960   0.978E+01    0.246E+01
DAV:   9    -0.381011377908E+03    0.13068E+01   -0.25479E+01 33032   0.866E+01    0.136E+01
DAV:  10    -0.383000940885E+03   -0.19896E+01   -0.18826E+01 36960   0.379E+01    0.114E+01
DAV:  11    -0.383247174199E+03   -0.24623E+00   -0.27305E+00 36728   0.235E+01    0.114E+01
DAV:  12    -0.383249808345E+03   -0.26341E-02   -0.50065E-01 34950   0.131E+01    0.800E+00
DAV:  13    -0.382996150446E+03    0.25366E+00   -0.10964E+00 36736   0.147E+01    0.221E+00
DAV:  14    -0.383004866573E+03   -0.87161E-02   -0.24991E-01 34174   0.872E+00    0.147E+00
DAV:  15    -0.383006966718E+03   -0.21001E-02   -0.10485E-01 36832   0.413E+00    0.586E-01
DAV:  16    -0.383008593880E+03   -0.16272E-02   -0.16756E-02 35616   0.247E+00    0.367E-01
DAV:  17    -0.383010436808E+03   -0.18429E-02   -0.99763E-03 34246   0.244E+00    0.176E-01
DAV:  18    -0.383011085973E+03   -0.64917E-03   -0.34088E-03 36448   0.961E-01    0.998E-02
DAV:  19    -0.383011282268E+03   -0.19629E-03   -0.95653E-04 34542   0.514E-01    0.868E-02
DAV:  20    -0.383011298463E+03   -0.16196E-04   -0.44346E-04 33336   0.507E-01    0.811E-02
DAV:  21    -0.383011281777E+03    0.16686E-04   -0.10162E-04 23896   0.396E-01    0.550E-02
DAV:  22    -0.383011252311E+03    0.29465E-04   -0.73943E-05 21776   0.197E-01    0.141E-02
DAV:  23    -0.383011255960E+03   -0.36484E-05   -0.37857E-05 19016   0.103E-01
   1 F= -.38301126E+03 E0= -.38301126E+03  d E =-.806519E-21  mag=    19.9997

MnSn5HN3, as DFT relaxed it:
P1; a 4.847, b 7.565, c 11.146, α 74.3, β 80.1, γ 87.3
Mn 0.441 0.880 0.462
Mn 0.946 0.569 0.517
Sn 0.738 0.185 0.032
Sn 0.420 0.748 0.055
Sn 0.375 0.212 0.625
Sn 0.386 0.592 0.746
Sn 0.975 0.887 0.225
Sn 0.944 0.232 0.389
Sn 0.215 0.419 0.010
Sn 0.069 0.992 0.862
Sn 0.539 0.517 0.308
Sn 0.818 0.855 0.693
H 0.735 0.331 0.725
H 0.341 0.101 0.254
N 0.634 0.409 0.654
N 0.195 0.028 0.327
N 0.675 0.051 0.537
N 0.151 0.720 0.604
N 0.719 0.714 0.380
N 0.224 0.371 0.464
Mn has 4 N at 2.07–2.16 Å; Sn has 0 to 3 N at 2.10–2.19 Å; H–N contacts of 1.03 Å.

The relaxation of MnSn5HN3 on the coarser k-mesh, printed by the script:
step   energy/eV  volume/Å³  force/(eV/Å)  pressure/GPa  cycles
   1  -336.63783    380.754        0.3949         1.058      23
   2   -336.6581    388.419        0.3951         0.064      16
   3  -336.69546    388.367           0.1        -0.177      14
   4  -336.69938    387.272        0.0233         0.068      14
   5  -336.69985    387.675        0.0141        -0.381      12
   6  -336.69019    387.236        0.0967         0.215      12
   7  -336.69957    387.235        0.0145         0.103      14
   8  -336.69972    387.287        0.0091         0.181      16
   9  -336.69977    387.675        0.0092          0.02      24
  10  -336.66878    395.479        0.1165        -0.872      16
  11  -336.69973     387.69        0.0096         0.026      15

VASP's OSZICAR for MnSn5HN3, on the final 5×3×2 k-mesh:
       N       E                     dE             d eps       ncg     rms          rms(c)
DAV:   1     0.503230231907E+04    0.50323E+04   -0.46116E+04 12120   0.111E+04
DAV:   2     0.201141769227E+04   -0.30209E+04   -0.26902E+04 11580   0.269E+03
DAV:   3     0.400487155643E+03   -0.16109E+04   -0.15310E+04 13830   0.917E+02
DAV:   4    -0.176311943831E+03   -0.57680E+03   -0.54342E+03 16060   0.770E+02
DAV:   5    -0.349514284508E+03   -0.17320E+03   -0.16386E+03 16330   0.531E+02
DAV:   6    -0.393866461378E+03   -0.44352E+02   -0.42714E+02 16640   0.278E+02    0.538E+01
DAV:   7    -0.337007675017E+03    0.56859E+02   -0.13231E+02 15520   0.214E+02    0.250E+01
DAV:   8    -0.334351015298E+03    0.26567E+01   -0.50708E+01 15620   0.130E+02    0.182E+01
DAV:   9    -0.335996147039E+03   -0.16451E+01   -0.23420E+01 16640   0.496E+01    0.152E+01
DAV:  10    -0.336510155475E+03   -0.51401E+00   -0.42237E+00 16420   0.305E+01    0.960E+00
DAV:  11    -0.336704683256E+03   -0.19453E+00   -0.32955E+00 16470   0.256E+01    0.574E+00
DAV:  12    -0.336662039676E+03    0.42644E-01   -0.90854E-01 16300   0.197E+01    0.405E+00
DAV:  13    -0.336678838574E+03   -0.16799E-01   -0.18401E-01 16640   0.520E+00    0.308E+00
DAV:  14    -0.336709938095E+03   -0.31100E-01   -0.40134E-02 16360   0.501E+00    0.160E+00
DAV:  15    -0.336709718821E+03    0.21927E-03   -0.33472E-02 16540   0.266E+00    0.987E-01
DAV:  16    -0.336708289860E+03    0.14290E-02   -0.12910E-02 16230   0.174E+00    0.404E-01
DAV:  17    -0.336708401072E+03   -0.11121E-03   -0.53387E-03 16300   0.812E-01    0.221E-01
DAV:  18    -0.336708528347E+03   -0.12728E-03   -0.92629E-04 16400   0.535E-01    0.119E-01
DAV:  19    -0.336708493277E+03    0.35070E-04   -0.59902E-04 16390   0.299E-01    0.439E-02
DAV:  20    -0.336708503029E+03   -0.97526E-05   -0.14018E-04 11350   0.169E-01    0.256E-02
DAV:  21    -0.336708498696E+03    0.43334E-05   -0.52963E-05  9670   0.119E-01
   1 F= -.33670850E+03 E0= -.33670850E+03  d E =-.103038E-08  mag=     9.9998

MnSn4H2N3, as DFT relaxed it:
Pmm2; a 3.370, b 19.793, c 5.052, α 90.0, β 90.0, γ 90.0
Mn 2h 0.500 0.295 0.832
Sn 2g 0.000 0.386 0.368
Sn 1b 0.000 0.500 0.718
Sn 2g 0.000 0.919 0.710
Sn 2g 0.000 0.796 0.374
Sn 1c 0.500 0.000 0.287
H 2h 0.500 0.582 0.010
H 2h 0.500 0.172 0.015
N 2h 0.500 0.627 0.112
N 2g 0.000 0.296 0.585
N 2h 0.500 0.217 0.113
Mn has 4 N at 2.09–2.10 Å; Sn has 0 or 3 N at 2.09–2.15 Å; H–N contacts of 1.03 Å.

The relaxation of MnSn4H2N3 on the coarser k-mesh, printed by the script:
step   energy/eV  volume/Å³  force/(eV/Å)  pressure/GPa  cycles
   1   -296.0101    334.566        0.3948         0.882      23
   2  -296.00449    341.298        0.3914        -0.028      17
   3  -296.05146    338.277        0.1469        -0.131      15
   4  -296.05691    337.965        0.0483         0.042      14
   5  -296.05766     337.81        0.0111        -0.002      15
   6  -296.10467    337.809        0.1012        -0.058      22
   7  -296.08887    331.096        0.1223         1.003      17
   8  -296.05767    337.809        0.0094        -0.008      21
   9  -296.03413    331.096         0.029          1.07      15
  10  -296.05767    337.915        0.0068        -0.035      21
  11  -296.10474    337.915        0.1072        -0.078      24
  12  -296.08979      331.2        0.1237         0.997      14
  13  -296.11462    336.476        0.0372         0.051      14
  14  -296.11491     336.93        0.0079         -0.05      14

VASP's OSZICAR for MnSn4H2N3, on the final 10×7×2 k-mesh:
       N       E                     dE             d eps       ncg     rms          rms(c)
DAV:   1     0.321293901941E+04    0.32129E+04   -0.56398E+04 38685   0.104E+04
DAV:   2     0.106111422386E+04   -0.21518E+04   -0.19258E+04 38445   0.257E+03
DAV:   3     0.168307614026E+02   -0.10443E+04   -0.99283E+03 44235   0.794E+02
DAV:   4    -0.294530640007E+03   -0.31136E+03   -0.30437E+03 45660   0.546E+02
DAV:   5    -0.350578925537E+03   -0.56048E+02   -0.55386E+02 46080   0.298E+02
DAV:   6    -0.358109429220E+03   -0.75305E+01   -0.74683E+01 45735   0.138E+02    0.542E+01
DAV:   7    -0.300339502778E+03    0.57770E+02   -0.86082E+01 43665   0.171E+02    0.307E+01
DAV:   8    -0.295108039226E+03    0.52315E+01   -0.60342E+01 44580   0.125E+02    0.180E+01
DAV:   9    -0.295195877050E+03   -0.87838E-01   -0.75819E+00 45915   0.362E+01    0.156E+01
DAV:  10    -0.295993304019E+03   -0.79743E+00   -0.22607E+00 46080   0.300E+01    0.954E+00
DAV:  11    -0.295981864369E+03    0.11440E-01   -0.13747E+00 45780   0.149E+01    0.536E+00
DAV:  12    -0.296106292034E+03   -0.12443E+00   -0.48278E-01 45960   0.156E+01    0.358E+00
DAV:  13    -0.296112035920E+03   -0.57439E-02   -0.13459E-01 45855   0.434E+00    0.188E+00
DAV:  14    -0.296118229716E+03   -0.61938E-02   -0.79829E-02 44895   0.617E+00    0.739E-01
DAV:  15    -0.296119162739E+03   -0.93302E-03   -0.21236E-02 45945   0.181E+00    0.450E-01
DAV:  16    -0.296119336814E+03   -0.17407E-03   -0.37413E-03 46080   0.122E+00    0.238E-01
DAV:  17    -0.296119289525E+03    0.47290E-04   -0.16756E-03 44910   0.408E-01    0.114E-01
DAV:  18    -0.296119335374E+03   -0.45850E-04   -0.41022E-04 39675   0.281E-01    0.537E-02
DAV:  19    -0.296119308541E+03    0.26834E-04   -0.10333E-04 32535   0.120E-01    0.359E-02
DAV:  20    -0.296119301245E+03    0.72957E-05   -0.23076E-05 24555   0.758E-02    0.117E-02
DAV:  21    -0.296119298594E+03    0.26509E-05   -0.14228E-05 22635   0.485E-02
   1 F= -.29611930E+03 E0= -.29611492E+03  d E =-.875384E-02  mag=     9.8285

MnSnN2, as DFT relaxed it:
Pna21; a 5.922, b 6.901, c 5.554, α 90.0, β 90.0, γ 90.0
Mn 4a 0.417 0.124 0.496
Sn 4a 0.417 0.625 0.495
N 4a 0.077 0.121 0.620
N 4a 0.086 0.629 0.615
Mn has 4 N at 2.11–2.13 Å; Sn has 4 N at 2.07–2.08 Å.

The relaxation of MnSnN2 on the coarser k-mesh, printed by the script:
step   energy/eV  volume/Å³  force/(eV/Å)  pressure/GPa  cycles
   1  -236.29908    226.739         0.331         0.629      23
   2  -236.33082    227.231        0.0121        -0.181      13
   3  -236.33131    226.987        0.0064        -0.005      14

VASP's OSZICAR for MnSnN2, on the final 6×6×5 k-mesh:
       N       E                     dE             d eps       ncg     rms          rms(c)
DAV:   1     0.458534716326E+04    0.45853E+04   -0.46212E+04 33987   0.992E+03
DAV:   2     0.158620928976E+04   -0.29991E+04   -0.26836E+04 31404   0.257E+03
DAV:   3     0.241098133203E+03   -0.13451E+04   -0.12688E+04 34609   0.106E+03
DAV:   4    -0.166855679868E+03   -0.40795E+03   -0.37977E+03 37136   0.685E+02
DAV:   5    -0.276607636668E+03   -0.10975E+03   -0.10395E+03 38537   0.498E+02
DAV:   6    -0.304850281754E+03   -0.28243E+02   -0.26892E+02 39520   0.259E+02    0.643E+01
DAV:   7    -0.228549293434E+03    0.76301E+02   -0.10634E+02 33438   0.242E+02    0.255E+01
DAV:   8    -0.235157084840E+03   -0.66078E+01   -0.81964E+01 39552   0.877E+01    0.213E+01
DAV:   9    -0.235209436686E+03   -0.52352E-01   -0.11040E+01 33888   0.839E+01    0.135E+01
DAV:  10    -0.236486710348E+03   -0.12773E+01   -0.15085E+01 38754   0.397E+01    0.871E+00
DAV:  11    -0.236389941283E+03    0.96769E-01   -0.25591E+00 36200   0.323E+01    0.642E+00
DAV:  12    -0.236465736346E+03   -0.75795E-01   -0.89917E-01 39490   0.107E+01    0.426E+00
DAV:  13    -0.236311853813E+03    0.15388E+00   -0.79370E-01 36648   0.134E+01    0.242E+00
DAV:  14    -0.236335832710E+03   -0.23979E-01   -0.21123E-01 39297   0.519E+00    0.682E-01
DAV:  15    -0.236329144217E+03    0.66885E-02   -0.28400E-02 34385   0.424E+00    0.645E-01
DAV:  16    -0.236331961231E+03   -0.28170E-02   -0.21685E-02 38715   0.167E+00    0.381E-01
DAV:  17    -0.236331194512E+03    0.76672E-03   -0.42190E-03 38857   0.123E+00    0.324E-01
DAV:  18    -0.236331309299E+03   -0.11479E-03   -0.17537E-03 36145   0.648E-01    0.523E-02
DAV:  19    -0.236331373424E+03   -0.64126E-04   -0.81175E-04 31257   0.268E-01    0.301E-02
DAV:  20    -0.236331376792E+03   -0.33676E-05   -0.12860E-04 25010   0.149E-01    0.218E-02
DAV:  21    -0.236331385981E+03   -0.91896E-05   -0.89080E-05 26673   0.100E-01    0.280E-02
DAV:  22    -0.236331373352E+03    0.12629E-04   -0.19736E-05 20610   0.104E-01    0.120E-02
DAV:  23    -0.236331374011E+03   -0.65847E-06   -0.17364E-05 19873   0.472E-02
   1 F= -.23633137E+03 E0= -.23633055E+03  d E =-.164449E-02  mag=    19.9846

SnHN, as DFT relaxed it:
Pca21; a 5.571, b 5.726, c 5.457, α 90.0, β 90.0, γ 90.0
Sn 4a 0.034 0.722 0.549
H 4a 0.498 0.255 0.016
N 4a 0.397 0.620 0.433
Sn has 3 N at 2.20–2.21 Å; H–N contacts of 1.03 Å.

The relaxation of SnHN on the coarser k-mesh, printed by the script:
step   energy/eV  volume/Å³  force/(eV/Å)  pressure/GPa  cycles
   1  -148.49477    170.258        0.1609         1.134      16
   2  -148.50173    173.685        0.1507         0.424      14
   3   -148.5073    173.973        0.0331        -0.169      11
   4  -148.50778    174.086        0.0049        -0.101      12

VASP's OSZICAR for SnHN, on the final 4×4×4 k-mesh:
       N       E                     dE             d eps       ncg     rms          rms(c)
DAV:   1     0.104722674369E+04    0.10472E+04   -0.26100E+04  5500   0.924E+03
DAV:   2     0.293533117336E+03   -0.75369E+03   -0.66546E+03  5696   0.192E+03
DAV:   3    -0.841617223028E+02   -0.37769E+03   -0.35608E+03  6268   0.540E+02
DAV:   4    -0.159595233696E+03   -0.75434E+02   -0.73320E+02  6236   0.318E+02
DAV:   5    -0.172993022067E+03   -0.13398E+02   -0.13272E+02  6420   0.156E+02
DAV:   6    -0.173894290400E+03   -0.90127E+00   -0.89640E+00  5824   0.519E+01    0.211E+01
DAV:   7    -0.153770823206E+03    0.20123E+02   -0.34666E+00  5760   0.817E+01    0.185E+01
DAV:   8    -0.147817033414E+03    0.59538E+01   -0.14834E+01  6480   0.109E+02    0.752E+00
DAV:   9    -0.148576432384E+03   -0.75940E+00   -0.51158E+00  5416   0.119E+01    0.997E+00
DAV:  10    -0.148659359468E+03   -0.82927E-01   -0.27221E-01  5944   0.893E+00    0.111E+01
DAV:  11    -0.148498159776E+03    0.16120E+00   -0.90956E-01  6296   0.176E+01    0.425E+00
DAV:  12    -0.148539396946E+03   -0.41237E-01   -0.20317E-01  5536   0.457E+00    0.261E+00
DAV:  13    -0.148537582373E+03    0.18146E-02   -0.17902E-02  5944   0.251E+00    0.258E+00
DAV:  14    -0.148529578647E+03    0.80037E-02   -0.66334E-02  6432   0.493E+00    0.481E-01
DAV:  15    -0.148529688729E+03   -0.11008E-03   -0.11645E-02  5312   0.965E-01    0.402E-01
DAV:  16    -0.148528972690E+03    0.71604E-03   -0.94323E-04  6064   0.764E-01    0.308E-01
DAV:  17    -0.148528319416E+03    0.65327E-03   -0.41093E-03  5880   0.160E+00    0.830E-02
DAV:  18    -0.148528408637E+03   -0.89222E-04   -0.74693E-04  6216   0.256E-01    0.759E-02
DAV:  19    -0.148528484838E+03   -0.76201E-04   -0.29591E-04  5240   0.240E-01    0.727E-02
DAV:  20    -0.148528347350E+03    0.13749E-03   -0.17721E-04  5800   0.371E-01    0.586E-02
DAV:  21    -0.148528338283E+03    0.90661E-05   -0.27915E-05  4232   0.546E-02    0.531E-02
DAV:  22    -0.148528334311E+03    0.39725E-05   -0.24778E-06  2592   0.470E-02    0.509E-02
DAV:  23    -0.148528284572E+03    0.49739E-04   -0.38178E-05  3872   0.930E-02    0.162E-02
DAV:  24    -0.148528272111E+03    0.12461E-04   -0.20244E-05  3584   0.619E-02    0.910E-03
DAV:  25    -0.148528271256E+03    0.85412E-06   -0.64684E-06  2672   0.531E-02
   1 F= -.14852827E+03 E0= -.14852827E+03  d E =-.360220E-15

Further known sources of error: the choice of spin order or orbital filling; the mesh of k-points or wave vectors.
